# Thermal expansion and heat capacity: YbVPSe2NO13, polymorph S15

The nominal charges in YbVPSe2NO13 are Yb +3, V +5, P +5, Se +4, N +5 and O -2.

Thermal expansion and heat capacity of polymorph S15, from harmonic phonons in the learned potential
| At 300 K | Value | Error bar | The bar covers |
| --- | --- | --- | --- |
| Volume expansion, first order (10⁻⁶/K) | 43.4 | ±1.6 | supercell, mesh and strain; the two theories |
| Volume expansion, quasi-harmonic over volume (10⁻⁶/K) | 44.8 | ±10.0 | the two theories; the fit's range |
| Grüneisen parameter, αBV/Cv | 1.09 | ±0.04 | supercell, mesh and strain; the two theories |
| Cp (J/(K mol of atoms)) | 17.08 | ±0.03 | supercell, mesh and strain; the expansion's bar |
| Vibrational entropy (J/(K mol of atoms)) | 18.28 | ±0.01 | supercell, mesh and strain |
| Static bulk modulus (GPa) | 57.7 | ±0.1 | supercell, mesh and strain |
| Bulk modulus, quasi-harmonic over volume (GPa) | 52.2 | ±2.6 | the fit's range |
| Cp (J/(g K)) | 0.511 | ±0.001 | supercell, mesh and strain; the expansion's bar |
| Debye temperature of the hot limit, from the mean square frequency (K) | 1101 | not calculated | nothing |

Linear expansion of S15 at 300 K, to first order (10⁻⁶/K)
| Run | Along a | Along b | Along c | Least principal value | Middle | Greatest |
| --- | --- | --- | --- | --- | --- | --- |
| Main | 14.8 | 21.2 | 10.9 | 4.6 | 15.1 | 23.8 |
| Repeated with other settings | 13.3 | 21.3 | 11.0 | 3.7 | 15.5 | 23.3 |

Against temperature
| T (K) | Volume expansion, first order (10⁻⁶/K) | Volume expansion, quasi-harmonic over volume (10⁻⁶/K) | Cp, first order (J/(g K)) | Bulk modulus, quasi-harmonic over volume (GPa) |
| --- | --- | --- | --- | --- |
| 100 | 28.5 | 28.7 | 0.222 | 54.9 |
| 200 | 39.0 | 39.8 | 0.400 | 53.6 |
| 300 | 43.4 | 44.8 | 0.511 | 52.2 |
| 400 | 45.7 | 47.6 | 0.584 | 50.8 |
| 600 | 47.8 | 51.0 | 0.669 | 48.1 |
| 900 | 49.0 | none | 0.729 | none |

Sources of the error bar on the first-order volume expansion of S15, added in quadrature
| Source | Arithmetic | Change (10⁻⁶/K) |
| --- | --- | --- |
| supercell, mesh and strain | 42.48 − 43.41 | −0.93 |
| the two theories | 44.76 − 43.41 | 1.35 |

Limits and warnings
No bar covers anharmonicity beyond the quasi-harmonic level or the functional's error.
With the force constants interpolated between the supercell's own wave vectors, S15 has imaginary modes down to 0.17i THz, which are left out of any sum that meets them. At q = (0, −1/11, 1/11) in the conventional cell's reciprocal axes, interpolation gives 0.17i THz, and a supercell that holds that wave vector gives 0.28 THz. So that mode is an artefact of the interpolation.
The potential has no spins, so magnetic order, its heat capacity and its coupling to the lattice are left out.
For Yb in S15 59% of the rms force isn't harmonic at 300 K, so that element's motion is rough from there.
No separate long-range electric term is added to the phonons, so the splitting of longitudinal from transverse optical modes is missing at Γ and rough near it.
Values above room temperature assume that the phase survives.

Wall time and hardware
The relaxation and the phonons at rest, under strain and at each volume, with their tests, in the learned potential, for S15 (19 atoms in the cell): 94 s on one H100 and 20 CPU cores, both shared with up to five other calculations.


The route over volume fits a parabola to the phonons' free energy and entropy. On the same volumes, other polynomials give:
| T (K) | Fit | Volume expansion (10⁻⁶/K) | Bulk modulus (GPa) |
| --- | --- | --- | --- |
| 300 | Parabola, as above | 44.8 | 52.2 |
| 300 | Cubic | 39.2 | 59.7 |
| 300 | Quartic | 38.9 | 64.3 |
| 600 | Parabola, as above | 51.0 | 48.1 |
| 600 | Cubic | 29.8 | 72.9 |
| 600 | Quartic | 19.4 | 108.5 |
So these quasi-harmonic values hang on the fit's order, which no bar covers. The higher orders also follow the noise more, so they
  don't replace the parabola's.